# Thermal expansion and heat capacity: Os5Pd3, polymorph S3

Os5Pd3 is treated as an alloy, with no charges.

Thermal expansion and heat capacity of polymorph S3, from harmonic phonons in the learned potential
| At 300 K | Value | Error bar | The bar covers |
| --- | --- | --- | --- |
| Volume expansion, first order (10⁻⁶/K) | 19.9 | ±1.0 | supercell, mesh and strain; the two theories |
| Volume expansion, quasi-harmonic over volume (10⁻⁶/K) | 20.9 | ±1.0 | the two theories; the fit's range |
| Grüneisen parameter, αBV/Cv | 2.15 | ±0.11 | supercell, mesh and strain; the two theories |
| Cp (J/(K mol of atoms)) | 23.96 | ±0.03 | supercell, mesh and strain; the expansion's bar |
| Vibrational entropy (J/(K mol of atoms)) | 32.90 | ±0.01 | supercell, mesh and strain |
| Static bulk modulus (GPa) | 298.1 | ±0.2 | supercell, mesh and strain |
| Bulk modulus, quasi-harmonic over volume (GPa) | 285.0 | ±1.0 | the fit's range |
| Cp (J/(g K)) | 0.151 | ±0.001 | supercell, mesh and strain; the expansion's bar |
| Debye temperature of the hot limit, from the mean square frequency (K) | 310 | not calculated | nothing |

Linear expansion of S3 at 300 K, to first order (10⁻⁶/K)
| Run | Along a | Along b | Along c | Least principal value | Middle | Greatest |
| --- | --- | --- | --- | --- | --- | --- |
| Main | 5.6 | 5.6 | 8.6 | 5.6 | 5.6 | 8.6 |
| Repeated with other settings | 5.6 | 5.6 | 8.6 | 5.6 | 5.6 | 8.6 |

Against temperature
| T (K) | Volume expansion, first order (10⁻⁶/K) | Volume expansion, quasi-harmonic over volume (10⁻⁶/K) | Cp, first order (J/(g K)) | Bulk modulus, quasi-harmonic over volume (GPa) |
| --- | --- | --- | --- | --- |
| 100 | 13.5 | 13.9 | 0.102 | 293.3 |
| 200 | 18.6 | 19.3 | 0.141 | 289.3 |
| 300 | 19.9 | 20.9 | 0.151 | 285.0 |
| 400 | 20.3 | 21.7 | 0.155 | 280.6 |
| 600 | 20.7 | 22.9 | 0.159 | 271.7 |
| 900 | 20.8 | 24.4 | 0.162 | 258.1 |

Sources of the error bar on the first-order volume expansion of S3, added in quadrature
| Source | Arithmetic | Change (10⁻⁶/K) |
| --- | --- | --- |
| supercell, mesh and strain | 19.85 − 19.87 | −0.02 |
| the two theories | 20.89 − 19.87 | 1.02 |

Limits and warnings
No bar covers anharmonicity beyond the quasi-harmonic level or the functional's error.
Values above room temperature assume that the phase survives. The electrons' heat capacity is left out.

Wall time and hardware
The relaxation and the phonons at rest, under strain and at each volume, with their tests, in the learned potential, for S3 (16 atoms in the cell): 136 s on one H100 and 20 CPU cores, both shared with up to five other calculations.
